# More states and competing phases in DFT: LiInAgAuI6

DFT here is VASP in r²SCAN+rVV10.

AuI, as DFT relaxed it:
P42/ncm (origin choice 1); a 4.281, b 4.281, c 14.080, α 90.0, β 90.0, γ 90.0
Au 4c 0.750 0.250 0.750
I 4e 0.000 0.500 0.598
Au has 2 I at 2.63 Å.

The relaxation of AuI on the coarser k-mesh, printed by the script:
step   energy/eV  volume/Å³  force/(eV/Å)  pressure/GPa  cycles
   1   -295.3525    266.469         0.165         -0.93      10
   2  -295.36241    261.173        0.1794         -0.71      19
   3  -295.37025    257.198        0.0117         0.079      12
   4  -295.37051     258.07        0.0015        -0.004      13

VASP's OSZICAR for AuI, on the final 6×6×2 k-mesh:
       N       E                     dE             d eps       ncg     rms          rms(c)
DAV:   1    -0.295390157976E+03   -0.29539E+03   -0.20172E+00  3664   0.144E+01    0.632E+00
DAV:   2    -0.295388211722E+03    0.19463E-02   -0.15030E-01  5016   0.420E+00    0.434E+00
DAV:   3    -0.295387860332E+03    0.35139E-03   -0.48071E-02  4512   0.170E+00    0.604E-01
DAV:   4    -0.295385494795E+03    0.23655E-02   -0.76368E-03  4816   0.109E+00    0.247E-01
DAV:   5    -0.295385496236E+03   -0.14416E-05   -0.13336E-03  4552   0.245E-01    0.107E-01
DAV:   6    -0.295385517615E+03   -0.21379E-04   -0.85736E-05  4520   0.130E-01    0.480E-02
DAV:   7    -0.295385521193E+03   -0.35780E-05   -0.12660E-05  3064   0.341E-02    0.174E-02
DAV:   8    -0.295385522014E+03   -0.82047E-06   -0.86973E-06  2456   0.225E-02
   1 F= -.29538552E+03 E0= -.29538552E+03  d E =-.785810E-17

LiInI4, as DFT relaxed it:
P-42c; a 6.310, b 6.310, c 12.116, α 90.0, β 90.0, γ 90.0
Li 2e 0.000 0.000 0.000
In 2d 0.000 0.500 0.250
I 8n 0.256 0.263 0.878
Li has 4 I at 2.75 Å; In has 4 I at 2.74 Å.

The relaxation of LiInI4 on the coarser k-mesh, printed by the script:
step   energy/eV  volume/Å³  force/(eV/Å)  pressure/GPa  cycles
   1   -257.6667    509.687        0.0388        -0.266      11
   2  -257.68671    499.548        0.0382        -0.126      12
   3  -257.71238    488.066        0.0197        -0.011      13
   4  -257.72112    482.264         0.014         0.047      13
   5  -257.72159    482.396        0.0033        -0.006      11

VASP's OSZICAR for LiInI4, on the final 4×4×2 k-mesh:
       N       E                     dE             d eps       ncg     rms          rms(c)
DAV:   1    -0.257763369501E+03   -0.25776E+03   -0.23850E+00  2472   0.178E+01    0.378E+00
DAV:   2    -0.257718963141E+03    0.44406E-01   -0.22367E-01  2976   0.108E+01    0.221E+00
DAV:   3    -0.257718326836E+03    0.63630E-03   -0.78106E-02  2992   0.442E+00    0.118E+00
DAV:   4    -0.257722433352E+03   -0.41065E-02   -0.16499E-02  2504   0.121E+00    0.542E-01
DAV:   5    -0.257722552172E+03   -0.11882E-03   -0.24576E-03  3008   0.524E-01    0.306E-01
DAV:   6    -0.257722515781E+03    0.36391E-04   -0.81315E-04  2816   0.463E-01    0.286E-02
DAV:   7    -0.257722549800E+03   -0.34020E-04   -0.20576E-04  2696   0.132E-01    0.412E-02
DAV:   8    -0.257722550036E+03   -0.23567E-06   -0.63278E-06  1560   0.250E-02
   1 F= -.25772255E+03 E0= -.25772255E+03  d E =-.396864E-27

AgAuI4, as DFT relaxed it:
C2/c; a 17.028, b 4.477, c 13.113, α 90.0, β 124.8, γ 90.0
Ag 4e 0.000 0.212 0.750
Au 4d 0.250 0.750 0.000
I 8f 0.921 0.198 0.038
I 8f 0.176 0.588 0.298
Ag has 4 I at 2.84–2.94 Å; Au has 4 I at 2.66–2.67 Å.

The relaxation of AgAuI4 on the coarser k-mesh, printed by the script:
step   energy/eV  volume/Å³  force/(eV/Å)  pressure/GPa  cycles
   1  -332.64818    432.877        0.1702        -0.686      10
   2  -332.68661    424.267        0.1715        -0.459      12
   3   -332.7474    419.877        0.0876        -0.339      15
   4  -332.78983    409.138        0.0565         0.037      13
   5   -332.7897    409.184        0.0422         0.017      13
   6  -332.79494    410.785        0.0168         0.002      11
   7  -332.79407    410.622        0.0236        -0.029      11
   8  -332.79569     410.38          0.01          0.01      12

VASP's OSZICAR for AgAuI4, on the final 6×3×2 k-mesh:
       N       E                     dE             d eps       ncg     rms          rms(c)
DAV:   1    -0.332850212146E+03   -0.33285E+03   -0.40297E+00  5316   0.146E+01    0.634E+00
DAV:   2    -0.332806542994E+03    0.43669E-01   -0.31621E-01  6240   0.824E+00    0.508E+00
DAV:   3    -0.332815689404E+03   -0.91464E-02   -0.15041E-01  6172   0.361E+00    0.838E-01
DAV:   4    -0.332808944026E+03    0.67454E-02   -0.43250E-02  5464   0.354E+00    0.380E-01
DAV:   5    -0.332809836286E+03   -0.89226E-03   -0.93353E-03  5408   0.568E-01    0.130E-01
DAV:   6    -0.332809844737E+03   -0.84517E-05   -0.10556E-03  5360   0.534E-01    0.751E-02
DAV:   7    -0.332809866955E+03   -0.22217E-04   -0.19183E-04  5464   0.113E-01    0.453E-02
DAV:   8    -0.332809860928E+03    0.60271E-05   -0.33130E-05  4584   0.883E-02    0.113E-02
DAV:   9    -0.332809859844E+03    0.10841E-05   -0.21591E-05  3960   0.396E-02
   1 F= -.33280986E+03 E0= -.33280986E+03  d E =-.798681E-13

InI3, as DFT relaxed it:
C2/m; a 7.271, b 12.590, c 7.285, α 90.0, β 108.8, γ 90.0
In 4g 0.500 0.333 0.000
I 4i 0.234 0.000 0.248
I 8j 0.249 0.172 0.754
In has 6 I at 2.93 Å.

The relaxation of InI3 on the coarser k-mesh, printed by the script:
step   energy/eV  volume/Å³  force/(eV/Å)  pressure/GPa  cycles
   1  -195.38463    334.538         0.063        -0.377      10
   2  -195.40542    327.879         0.064        -0.227      10
   3   -195.4244    318.262        0.0292        -0.048      10
   4  -195.42483    315.693        0.0087         0.012      10

VASP's OSZICAR for InI3, on the final 4×4×4 k-mesh:
       N       E                     dE             d eps       ncg     rms          rms(c)
DAV:   1    -0.195435599344E+03   -0.19544E+03   -0.25481E+00  4048   0.121E+01    0.428E+00
DAV:   2    -0.195424713394E+03    0.10886E-01   -0.15780E-01  4472   0.520E+00    0.298E+00
DAV:   3    -0.195428723942E+03   -0.40105E-02   -0.62884E-02  4320   0.310E+00    0.450E-01
DAV:   4    -0.195428287135E+03    0.43681E-03   -0.85575E-03  4072   0.847E-01    0.373E-01
DAV:   5    -0.195428350566E+03   -0.63430E-04   -0.75993E-04  4168   0.233E-01    0.262E-01
DAV:   6    -0.195428319097E+03    0.31469E-04   -0.14360E-04  3640   0.155E-01    0.859E-02
DAV:   7    -0.195428316535E+03    0.25620E-05   -0.55266E-05  3712   0.721E-02    0.283E-02
DAV:   8    -0.195428316376E+03    0.15822E-06   -0.24458E-06  2064   0.203E-02
   1 F= -.19542832E+03 E0= -.19542832E+03  d E =-.482110E-14

AuI3, as DFT relaxed it:
P21/c; a 7.258, b 21.960, c 8.707, α 90.0, β 120.5, γ 90.0
Au 4e 0.378 0.289 0.204
Au 4e 0.277 0.463 0.237
I 4e 0.693 0.232 0.196
I 4e 0.181 0.187 0.194
I 4e 0.588 0.107 0.749
I 4e 0.490 0.936 0.776
I 4e 0.967 0.978 0.746
I 4e 0.059 0.142 0.675
Au has 4 I at 2.63–2.70 Å.

The relaxation of AuI3 on the coarser k-mesh, printed by the script:
step   energy/eV  volume/Å³  force/(eV/Å)  pressure/GPa  cycles
   1   -980.4734   1330.533        0.1372        -0.723      15
   2  -980.59037   1304.873        0.1437        -0.652      13
   3  -980.72289    1287.38        0.1352        -0.588      12
   4  -980.84331   1270.296        0.1185        -0.552      11
   5  -980.94968   1251.414        0.1077        -0.466      11
   6  -981.04697   1234.253        0.0846        -0.362      12
   7  -981.12276   1217.575        0.0617        -0.267      12
   8  -981.16688   1199.751        0.0346        -0.095      12
   9  -981.17654    1193.78        0.0194         0.024      11
  10  -981.17735   1196.181        0.0202        -0.007      13

VASP's OSZICAR for AuI3, on the final 4×3×1 k-mesh:
       N       E                     dE             d eps       ncg     rms          rms(c)
DAV:   1    -0.982081571193E+03   -0.98208E+03   -0.17781E+01  4734   0.155E+01    0.759E+00
DAV:   2    -0.981196123623E+03    0.88545E+00   -0.31270E+00  4944   0.176E+01    0.911E+00
DAV:   3    -0.981270967278E+03   -0.74844E-01   -0.84195E-01  4336   0.311E+00    0.715E+00
DAV:   4    -0.981280940437E+03   -0.99732E-02   -0.15493E-01  4880   0.471E+00    0.325E+00
DAV:   5    -0.981265544810E+03    0.15396E-01   -0.46783E-02  4672   0.162E+00    0.148E+00
DAV:   6    -0.981262911550E+03    0.26333E-02   -0.85440E-03  5120   0.483E-01    0.112E+00
DAV:   7    -0.981262395914E+03    0.51564E-03   -0.90804E-04  4976   0.150E-01    0.913E-01
DAV:   8    -0.981260736042E+03    0.16599E-02   -0.12700E-03  4680   0.364E-01    0.637E-01
DAV:   9    -0.981259875474E+03    0.86057E-03   -0.36340E-03  5136   0.499E-01    0.108E-01
DAV:  10    -0.981259939269E+03   -0.63796E-04   -0.57513E-04  4168   0.111E-01    0.600E-02
DAV:  11    -0.981259937640E+03    0.16297E-05   -0.10235E-05  1800   0.238E-02
   1 F= -.98125994E+03 E0= -.98125994E+03  d E =-.443320E-12

AuI2, as DFT relaxed it:
P-1; a 7.401, b 7.448, c 8.012, α 70.3, β 86.4, γ 82.7
Au 2i 0.482 0.508 0.253
Au 2i 0.250 0.972 0.360
I 2i 0.176 0.750 0.180
I 2i 0.190 0.682 0.687
I 2i 0.296 0.213 0.531
I 2i 0.336 0.237 0.042
Au has 4 I at 2.64–2.96 Å.

The relaxation of AuI2 on the coarser k-mesh, printed by the script:
step   energy/eV  volume/Å³  force/(eV/Å)  pressure/GPa  cycles
   1  -392.65589    444.561        0.1384        -0.274      24
   2  -392.69112    435.715        0.1462        -0.156      12
   3  -392.75594    425.295        0.1291         0.036      11
   4  -392.80136    420.287        0.1371        -0.006      11
   5  -392.82597     414.32        0.1633         0.116      11
   6  -392.83944    411.595        0.1313         0.085      12
   7  -392.84569    412.679        0.0492         0.056      11
   8   -392.8501    412.822        0.0276        -0.038      11
   9  -392.85142    410.931        0.0305         0.064      11
  10  -392.85223    411.893        0.0161         0.033      12
  11  -392.85246     412.42        0.0142         0.007      13

VASP's OSZICAR for AuI2, on the final 4×3×3 k-mesh:
       N       E                     dE             d eps       ncg     rms          rms(c)
DAV:   1    -0.392915117533E+03   -0.39292E+03   -0.38607E+00  4560   0.989E+00    0.385E+00
DAV:   2    -0.392834635999E+03    0.80482E-01   -0.48531E-01  5360   0.107E+01    0.540E+00
DAV:   3    -0.392840493803E+03   -0.58578E-02   -0.73311E-02  5176   0.156E+00    0.527E+00
DAV:   4    -0.392895044401E+03   -0.54551E-01   -0.13691E-01  5744   0.647E+00    0.370E+00
DAV:   5    -0.392877067931E+03    0.17976E-01   -0.39644E-02  5176   0.168E+00    0.297E+00
DAV:   6    -0.392878809217E+03   -0.17413E-02   -0.22533E-03  5504   0.550E-01    0.253E+00
DAV:   7    -0.392858193896E+03    0.20615E-01   -0.12280E-02  5784   0.189E+00    0.183E+00
DAV:   8    -0.392844104674E+03    0.14089E-01   -0.33344E-02  6240   0.224E+00    0.103E+00
DAV:   9    -0.392848265836E+03   -0.41612E-02   -0.44064E-03  5056   0.833E-01    0.127E+00
DAV:  10    -0.392848490510E+03   -0.22467E-03   -0.72543E-04  4912   0.169E-01    0.129E+00
DAV:  11    -0.392848224495E+03    0.26602E-03   -0.16188E-05  2968   0.460E-02    0.128E+00
DAV:  12    -0.392845487229E+03    0.27373E-02   -0.11395E-03  5768   0.528E-01    0.103E+00
DAV:  13    -0.392841204216E+03    0.42830E-02   -0.10114E-02  5776   0.148E+00    0.482E-01
DAV:  14    -0.392841428403E+03   -0.22419E-03   -0.19958E-03  4992   0.304E-01    0.320E-01
DAV:  15    -0.392841577061E+03   -0.14866E-03   -0.77843E-05  5376   0.103E-01    0.353E-01
DAV:  16    -0.392841154154E+03    0.42291E-03   -0.46677E-04  5456   0.387E-01    0.225E-01
DAV:  17    -0.392841073077E+03    0.81077E-04   -0.59857E-04  6360   0.239E-01    0.816E-02
DAV:  18    -0.392841066498E+03    0.65788E-05   -0.50655E-05  4864   0.109E-01    0.332E-02
DAV:  19    -0.392841067490E+03   -0.99212E-06   -0.97281E-06  2376   0.394E-02
   1 F= -.39284107E+03 E0= -.39284107E+03  d E =-.515468E-15

I, as DFT relaxed it:
Cmce; a 7.376, b 4.563, c 9.778, α 90.0, β 90.0, γ 90.0
I 8f 0.500 0.161 0.621
I–I contacts of 2.78 Å.

The relaxation of I on the coarser k-mesh, printed by the script:
step  energy/eV  volume/Å³  force/(eV/Å)  pressure/GPa  cycles
   1  -97.02561    218.363         0.121        -0.394       8
   2  -97.04681    214.006        0.1216         -0.39       9
   3  -97.09899    205.434        0.1202        -0.416      10
   4  -97.15623    196.903        0.1203        -0.433      10
   5  -97.21611    188.415        0.1214        -0.426       9
   6  -97.27417    180.007        0.1251        -0.373       9
   7  -97.33072    171.963        0.1206        -0.273      10
   8  -97.36835    165.903        0.1195        -0.256       8
   9  -97.37217    163.013        0.0286         0.008       8
  10  -97.37344    164.538        0.0067        -0.024      11

VASP's OSZICAR for I, on the final 9×9×4 k-mesh:
       N       E                     dE             d eps       ncg     rms          rms(c)
DAV:   1    -0.973824004673E+02   -0.97382E+02   -0.98958E-01  4316   0.497E+00    0.273E+00
DAV:   2    -0.973774627556E+02    0.49377E-02   -0.34969E-02  5036   0.896E-01    0.187E+00
DAV:   3    -0.973753865153E+02    0.20762E-02   -0.12957E-02  4740   0.509E-01    0.263E-01
DAV:   4    -0.973751879128E+02    0.19860E-03   -0.17094E-03  4668   0.183E-01    0.103E-01
DAV:   5    -0.973752007901E+02   -0.12877E-04   -0.79639E-05  5388   0.409E-02    0.539E-02
DAV:   6    -0.973752127174E+02   -0.11927E-04   -0.14430E-05  5276   0.204E-02    0.160E-02
DAV:   7    -0.973752175551E+02   -0.48376E-05   -0.45677E-06  5092   0.990E-03    0.308E-03
DAV:   8    -0.973752176671E+02   -0.11204E-06   -0.25623E-07  2656   0.239E-03
   1 F= -.97375218E+02 E0= -.97375218E+02  d E =-.149102E-11

InAg3I6, as DFT relaxed it:
P21; a 8.535, b 7.520, c 12.159, α 90.0, β 106.5, γ 90.0
In 2a 0.227 0.145 0.796
Ag 2a 0.751 0.345 0.689
Ag 2a 0.721 0.965 0.784
Ag 2a 0.531 0.319 0.417
I 2a 0.595 0.602 0.778
I 2a 0.723 0.043 0.555
I 2a 0.549 0.126 0.924
I 2a 0.804 0.542 0.426
I 2a 0.055 0.952 0.916
I 2a 0.089 0.476 0.772
In has 4 I at 2.74–2.76 Å; Ag has 3 or 4 I at 2.74–2.95 Å.

The relaxation of InAg3I6 on the coarser k-mesh, printed by the script:
step   energy/eV  volume/Å³  force/(eV/Å)  pressure/GPa  cycles
   1   -456.4347    833.378        0.0741        -0.654      10
   2   -456.4982    816.807        0.0735         -0.51      16
   3  -456.56962    795.518        0.0381        -0.325      14
   4  -456.61733    775.255        0.0426         -0.19      12
   5  -456.64089    758.459        0.0536        -0.047      15
   6  -456.65316    748.754        0.0875         0.077      14
   7  -456.65968    749.984        0.0355         0.056      15
   8  -456.66251    753.987        0.0289        -0.019      13
   9  -456.66822    753.709        0.0351        -0.062      15
  10  -456.66827    750.836         0.083        -0.084      17
  11   -456.6616    747.788        0.1194         0.058      16
  12  -456.67257    748.721        0.0549          0.02      16
  13  -456.67354    746.881        0.0341         0.018      16
  14  -456.67415    747.311        0.0201         0.028      14
  15  -456.67423    748.147        0.0322        -0.032      18
  16  -456.67414    747.827        0.0358         0.015      15
  17  -456.67471    748.334         0.014         0.021      15

VASP's OSZICAR for InAg3I6, on the final 3×3×2 k-mesh:
       N       E                     dE             d eps       ncg     rms          rms(c)
DAV:   1    -0.456745927585E+03   -0.45675E+03   -0.58587E+00  3976   0.158E+01    0.422E+00
DAV:   2    -0.456696697532E+03    0.49230E-01   -0.44308E-01  4176   0.871E+00    0.325E+00
DAV:   3    -0.456706420747E+03   -0.97232E-02   -0.21153E-01  4344   0.354E+00    0.115E+00
DAV:   4    -0.456702288727E+03    0.41320E-02   -0.62082E-02  3568   0.341E+00    0.567E-01
DAV:   5    -0.456702521461E+03   -0.23273E-03   -0.16794E-02  4328   0.120E+00    0.248E-01
DAV:   6    -0.456702445728E+03    0.75733E-04   -0.28087E-03  3680   0.573E-01    0.174E-01
DAV:   7    -0.456702463433E+03   -0.17705E-04   -0.76570E-04  4360   0.296E-01    0.444E-02
DAV:   8    -0.456702476115E+03   -0.12682E-04   -0.99428E-05  3640   0.626E-02    0.300E-02
DAV:   9    -0.456702467532E+03    0.85832E-05   -0.37575E-06  1648   0.459E-02    0.144E-02
DAV:  10    -0.456702465092E+03    0.24399E-05   -0.43557E-06  1528   0.324E-02
   1 F= -.45670247E+03 E0= -.45670247E+03  d E =-.460118E-23

In2AuI8, as DFT relaxed it:
C2/m; a 14.335, b 8.447, c 7.751, α 90.0, β 93.2, γ 90.0
In 4i 0.288 0.500 0.660
Au 2a 0.000 0.000 0.000
I 8j 0.117 0.234 0.143
I 4i 0.897 0.500 0.319
I 4i 0.340 0.500 0.331
In has 4 I at 2.67–2.81 Å; Au has 4 I at 2.78 Å.

The relaxation of In2AuI8 on the coarser k-mesh, printed by the script:
step   energy/eV  volume/Å³  force/(eV/Å)  pressure/GPa  cycles
   1   -292.9801    508.541         0.118        -0.126      21
   2  -293.00812    498.423        0.1218        -0.021      13
   3  -293.06188    485.468        0.1072         0.025      13
   4  -293.09224    475.763        0.0994         0.058      12
   5  -293.10724    466.338        0.0532         0.049      12
   6  -293.10824    467.665        0.0243         0.002      11
   7  -293.10854    468.531        0.0081        -0.032      12

VASP's OSZICAR for In2AuI8, on the final 3×3×3 k-mesh:
       N       E                     dE             d eps       ncg     rms          rms(c)
DAV:   1     0.941697616627E+03    0.94170E+03   -0.41035E+04  5112   0.343E+03
DAV:   2    -0.423093077739E+02   -0.98401E+03   -0.93142E+03  5268   0.121E+03
DAV:   3    -0.279726705493E+03   -0.23742E+03   -0.22781E+03  5400   0.418E+02
DAV:   4    -0.316308413977E+03   -0.36582E+02   -0.35523E+02  5440   0.146E+02
DAV:   5    -0.320806838715E+03   -0.44984E+01   -0.44039E+01  5440   0.572E+01
DAV:   6    -0.321405842277E+03   -0.59900E+00   -0.58922E+00  5440   0.249E+01    0.207E+01
DAV:   7    -0.293203974375E+03    0.28202E+02   -0.16718E+01  4784   0.106E+02    0.133E+01
DAV:   8    -0.293024846059E+03    0.17913E+00   -0.37159E+00  5440   0.239E+01    0.115E+01
DAV:   9    -0.293102484374E+03   -0.77638E-01   -0.11859E+00  5440   0.892E+00    0.903E+00
DAV:  10    -0.293111102462E+03   -0.86181E-02   -0.20608E-01  5248   0.655E+00    0.406E+00
DAV:  11    -0.293123418063E+03   -0.12316E-01   -0.72470E-02  5440   0.314E+00    0.214E+00
DAV:  12    -0.293126879564E+03   -0.34615E-02   -0.81421E-03  5440   0.119E+00    0.143E+00
DAV:  13    -0.293127481015E+03   -0.60145E-03   -0.56553E-03  5104   0.120E+00    0.381E-01
DAV:  14    -0.293127918167E+03   -0.43715E-03   -0.22520E-03  5272   0.384E-01    0.201E-01
DAV:  15    -0.293127953901E+03   -0.35734E-04   -0.37647E-04  5288   0.231E-01    0.192E-01
DAV:  16    -0.293127938382E+03    0.15519E-04   -0.17214E-04  5160   0.283E-01    0.931E-02
DAV:  17    -0.293127965393E+03   -0.27011E-04   -0.11925E-04  4624   0.728E-02    0.324E-02
DAV:  18    -0.293127969717E+03   -0.43242E-05   -0.43694E-06  2368   0.506E-02    0.141E-02
DAV:  19    -0.293127970544E+03   -0.82690E-06   -0.41367E-06  2200   0.349E-02
   1 F= -.29312797E+03 E0= -.29312797E+03  d E =-.170060E-12  mag=     1.0003

AgAu7, as DFT relaxed it:
Fm-3m; a 8.198, b 8.198, c 8.198, α 90.0, β 90.0, γ 90.0
Ag 4a 0.000 0.000 0.000
Au 24d 0.000 0.750 0.750
Au 4b 0.500 0.000 0.000
Ag has 12 neighbours at 2.90 Å; Au has 12 neighbours at 2.90 Å.

The relaxation of AgAu7 on the coarser k-mesh, printed by the script:
step   energy/eV  volume/Å³  force/(eV/Å)  pressure/GPa  cycles
   1   -364.7807    142.079             0        -3.927       9
   2  -364.82719    137.881             0          0.44      10
   3  -364.82777    138.293             0         0.064      10
   4   -364.9662    138.293             0        -0.583       9
   5   -364.9672    137.753             0         -0.01      12

VASP's OSZICAR for AgAu7, on the final 7×7×7 k-mesh:
       N       E                     dE             d eps       ncg     rms          rms(c)
DAV:   1    -0.365046591736E+03   -0.36505E+03   -0.37720E+00  5960   0.207E+01    0.110E+01
DAV:   2    -0.364975853190E+03    0.70739E-01   -0.24807E-01  7240   0.578E+00    0.738E+00
DAV:   3    -0.364975884388E+03   -0.31198E-04   -0.77478E-02  7024   0.238E+00    0.598E-01
DAV:   4    -0.364972468645E+03    0.34157E-02   -0.18156E-02  5984   0.212E+00    0.180E-01
DAV:   5    -0.364972555595E+03   -0.86950E-04   -0.12851E-03  6160   0.623E-01    0.843E-02
DAV:   6    -0.364972606648E+03   -0.51052E-04   -0.19907E-04  6088   0.189E-01    0.476E-02
DAV:   7    -0.364972619238E+03   -0.12590E-04   -0.33269E-05  5064   0.786E-02    0.166E-02
DAV:   8    -0.364972622464E+03   -0.32263E-05   -0.17064E-06  2600   0.253E-02    0.346E-03
DAV:   9    -0.364972622602E+03   -0.13776E-06   -0.17347E-06  2432   0.169E-02
   1 F= -.36497262E+03 E0= -.36496720E+03  d E =-.108376E-01

LiAuI6, as DFT relaxed it:
P1; a 4.429, b 7.239, c 10.481, α 93.0, β 96.3, γ 95.3
Li 0.502 0.499 0.999
Au 0.000 0.000 0.000
I 0.898 0.612 0.594
I 0.432 0.190 0.167
I 0.014 0.714 0.151
I 0.568 0.810 0.834
I 0.102 0.390 0.406
I 0.985 0.286 0.849
Li has 6 I at 2.90–3.28 Å; Au has 4 I at 2.67 Å; I–I contacts of 2.76 Å.

The relaxation of LiAuI6 on the coarser k-mesh, printed by the script:
step   energy/eV  volume/Å³  force/(eV/Å)  pressure/GPa  cycles
   1  -202.30792    331.522        0.1342         0.025      14
   2  -202.30855    324.917        0.1281         0.218      12
   3  -202.34634    327.397        0.0554         0.116      11
   4  -202.35553    332.648        0.0281         0.044      13
   5  -202.35582     332.43        0.0342        -0.027      15
   6    -202.356    331.964         0.013        -0.015      14

VASP's OSZICAR for LiAuI6, on the final 5×3×3 k-mesh:
       N       E                     dE             d eps       ncg     rms          rms(c)
DAV:   1    -0.202529467275E+03   -0.20253E+03   -0.28545E+00  3664   0.156E+01    0.360E+00
DAV:   2    -0.202347105431E+03    0.18236E+00   -0.56578E-01  3688   0.135E+01    0.399E+00
DAV:   3    -0.202358051310E+03   -0.10946E-01   -0.12347E-01  3176   0.138E+00    0.313E+00
DAV:   4    -0.202363175459E+03   -0.51241E-02   -0.27961E-02  3600   0.371E+00    0.792E-01
DAV:   5    -0.202356419378E+03    0.67561E-02   -0.10431E-02  3592   0.217E+00    0.277E-01
DAV:   6    -0.202356416188E+03    0.31898E-05   -0.37384E-03  3736   0.370E-01    0.185E-01
DAV:   7    -0.202356435145E+03   -0.18957E-04   -0.79519E-05  2664   0.432E-02    0.166E-01
DAV:   8    -0.202356385484E+03    0.49661E-04   -0.22702E-05  3272   0.627E-02    0.130E-01
DAV:   9    -0.202356267762E+03    0.11772E-03   -0.21042E-04  3560   0.244E-01    0.606E-02
DAV:  10    -0.202356264581E+03    0.31815E-05   -0.59555E-05  3392   0.427E-02    0.402E-02
DAV:  11    -0.202356261419E+03    0.31611E-05   -0.93067E-07  1792   0.262E-02    0.322E-02
DAV:  12    -0.202356259261E+03    0.21585E-05   -0.33575E-05  3360   0.770E-02    0.124E-02
DAV:  13    -0.202356263188E+03   -0.39270E-05   -0.86120E-06  2520   0.203E-02    0.182E-02
DAV:  14    -0.202356263161E+03    0.26735E-07   -0.10854E-06  1904   0.196E-02
   1 F= -.20235626E+03 E0= -.20235626E+03  d E =-.428073E-22
